# The study of self-trapping for F2-1: ZrTa2In3F23

Its other runs
| Program | Run | Functional | Cutoff or basis | Atoms | k-mesh | Energy (eV) | Levels round the gap (eV) |
| --- | --- | --- | --- | --- | --- | --- | --- |
| VASP | supercell | pbesol | 300 eV | 116 | one point | −696.21928 | −1.484 −1.452 3.127 3.595 |
| VASP | supercell | r2scan+rvv10 | 420 eV | 116 | one point | −1382.48621 | −1.829 −1.790 3.868 4.002 |
| VASP | supercell distorted for a carrier | pbesol | 300 eV | 116 | one point | −694.53436 | 0.796 1.442 2.953 3.380 |
| VASP | supercell distorted for a carrier | pbesol | 300 eV | 116 | one point | −693.71403 | 0.315 1.966 2.937 3.522 |
| VASP | supercell distorted for a carrier | pbesol | 300 eV | 116 | one point | −694.47728 | 1.114 1.228 3.288 3.602 |
| VASP | supercell distorted for a carrier | pbesol | 300 eV | 116 | one point | −694.43884 | 0.738 1.495 3.006 3.371 |
| VASP | supercell distorted for a carrier | pbesol | 300 eV | 116 | one point | −693.37252 | 1.379 2.478 2.926 3.357 |
| VASP | supercell distorted for a carrier | r2scan+rvv10 | 420 eV | 116 | one point | −1380.45229 | 1.018 1.603 3.657 3.747 |
| VASP | supercell distorted for a carrier | r2scan+rvv10 | 420 eV | 116 | one point | −1379.42553 | 1.468 2.561 3.633 3.733 |
| VASP | supercell | pbesol | 300 eV | 116 | one point | −696.21753 | −1.497 −1.468 3.124 3.603 |
| VASP | supercell | pbesol | 300 eV | 116 | one point | −696.21724 | −1.492 −1.458 3.116 3.595 |
| VASP | supercell distorted for a carrier | pbesol | 300 eV | 116 | one point | −695.16487 | −0.034 −0.005 2.959 3.383 |
| VASP | supercell distorted for a carrier | pbesol | 300 eV | 116 | one point | −695.49505 | −0.300 −0.273 2.972 3.371 |
| VASP | supercell distorted for a carrier | r2scan+rvv10 | 420 eV | 116 | one point | −1381.64055 | −0.493 −0.466 3.661 3.742 |
